# Thermodynamic integration for S1: Dy3V3Pb2F32

Its self-consistent runs, the preliminary ones and those for corrections included. Energies and band edges depend on the cutoff and k-points, and different programs and functionals share no zero
| Program | Functional | Cutoff (eV) | Cell | Å³/atom | k-points | Energy (eV) | Pressure (GPa) | Largest force (eV/Å) |
| --- | --- | --- | --- | --- | --- | --- | --- | --- |
| VASP | r2scan+rvv10 (4f in the core) | 600 | Pb2Dy3V3F32 | 13.131 | 13 | −471.42402 | −0.013 | 0.0347 |
| VASP | r2scan+rvv10 (4f in the core) | 600 | Pb4Dy6V6F64 | 13.706 | 3 | −922.44682 | −3.466 | 5.2946 |
| VASP | r2scan+rvv10 (4f in the core) | 600 | Pb4Dy6V6F64 | 14.076 | 3 | −919.58692 | −5.626 | 5.4029 |
| VASP | r2scan+rvv10 (4f in the core) | 600 | Pb4Dy6V6F64 | 14.518 | 3 | −905.02764 | −3.405 | 7.6940 |
| VASP | r2scan+rvv10 (4f in the core) | 600 | Pb4Dy6V6F64 | 13.073 | 3 | −938.63393 | −3.262 | 2.7504 |
| VASP | r2scan+rvv10 (4f in the core) | 600 | Pb4Dy6V6F64 | 16.203 | 3 | −902.55360 | −5.041 | 9.0418 |
| VASP | r2scan+rvv10 (4f in the core) | 600 | Pb4Dy6V6F64 | 15.388 | 3 | −911.80427 | −2.673 | 6.0945 |
| VASP | r2scan+rvv10 (4f in the core) | 600 | Pb4Dy6V6F64 | 14.054 | 3 | −927.84689 | −3.610 | 4.0396 |
| VASP | r2scan+rvv10 (4f in the core) | 600 | Pb4Dy6V6F64 | 13.490 | 3 | −931.56947 | −1.726 | 4.7252 |
| VASP | r2scan+rvv10 (4f in the core) | 600 | Pb4Dy6V6F64 | 14.886 | 3 | −915.67081 | −2.786 | 4.9516 |
| VASP | r2scan+rvv10 (4f in the core) | 600 | Pb4Dy6V6F64 | 13.430 | 3 | −932.74082 | −5.080 | 3.6816 |
| VASP | r2scan+rvv10 (4f in the core) | 600 | Pb4Dy6V6F64 | 13.361 | 3 | −937.74413 | −3.158 | 3.3743 |
| VASP | r2scan+rvv10 (4f in the core) | 600 | Pb4Dy6V6F64 | 13.317 | 3 | −935.21046 | −2.043 | 3.8978 |
| VASP | r2scan+rvv10 (4f in the core) | 600 | Pb4Dy6V6F64 | 14.650 | 3 | −900.32513 | −3.675 | 5.5600 |
